# Inelastic neutron scattering: MnSn4HN3, polymorph S1685

The nominal charges in MnSn4HN3 are Mn +2, Sn +2, H -1 and N -3.

Inelastic neutron scattering of polymorph S1685: peaks of a powder's coherent one-phonon spectrum at 20 K, from the learned potential's phonons, averaged over Q from 2 to 10 1/Å
A peak is a bin, 1.29 meV wide, that stands over three combined standard errors above the dip between it and any higher one. The search starts after the first bin that lies wholly above 0.1 THz, and at most the ten highest are listed. The spectrum is highest at 1.9 meV, with S = 0.4533 ±0.0190, but that bin doesn't pass this test, so the table omits it.
| Energy (meV) | THz | S (fm² per meV and atom) | Standard error of S over ten batches of directions |
| --- | --- | --- | --- |
| 4.5 | 1.09 | 0.2965 | ±0.0088 |
| 8.4 | 2.03 | 0.3686 | ±0.0087 |
| 11.0 | 2.66 | 0.3496 | ±0.0061 |
| 14.9 | 3.60 | 0.1317 | ±0.0026 |
| 42.0 | 10.17 | 0.0366 | ±0.0026 |
| 47.2 | 11.42 | 0.0859 | ±0.0034 |
| 52.4 | 12.67 | 0.1180 | ±0.0033 |
| 57.6 | 13.92 | 0.1822 | ±0.0029 |
| 93.8 | 22.68 | 0.0347 | ±0.0009 |
| 102.9 | 24.87 | 0.0360 | ±0.0010 |

Limits and warnings
The bars cover the sampling alone. Incoherent scattering, absorption, scattering by several phonons and the modes' widths are left out, as is which Q and E an instrument can reach.
For these phonons DFT's structure of S1685 was relaxed afresh in the learned potential, which changed it by 1.1% in volume and up to 0.41 Å in an atom's place. The phonons are those of the result, which can differ from the search's structure too.
With the force constants interpolated between the supercell's own wave vectors, S1685 has imaginary modes down to 0.38i THz, which are left out of any sum that meets them. At q = (−1/2, −1/2, 1/2) in the conventional cell's reciprocal axes, interpolation gives 0.38i THz, and a supercell that holds that wave vector gives 0.37i THz. So the structure may distort when cold, and values that hang on the lowest modes are unsure.
In S1685 88% of the rms force at 100 K isn't harmonic, so its values at that temperature and above are rough.
No separate long-range electric term is added to the phonons, so the splitting of longitudinal from transverse optical modes is missing at Γ and rough near it.
The potential has no spins, and magnetic scattering is left out.
Ordinary hydrogen scatters mostly incoherently, so a measured spectrum would follow its own motion instead.

Wall time and hardware
The phonons, the pair distributions and the neutron spectra together, in the learned potential, for S1685 (18 atoms in the cell): 23 s on one H100 and 20 CPU cores, both shared with up to five other calculations.
